# A set of vacancies for S1: BaTi4Ge8

Its self-consistent runs, the preliminary ones and those for corrections included. Energies and band edges depend on the cutoff and k-points, and different programs and functionals share no zero
| Program | Functional | Cutoff (eV) | Cell | Å³/atom | k-points | Energy (eV) | Pressure (GPa) | Largest force (eV/Å) |
| --- | --- | --- | --- | --- | --- | --- | --- | --- |
| Our DFT code | r2scan+rvv10 | 500 | Ba2Ti8Ge16 | 18.459 | 12 | −100793.59415 | −0.010 | 0.1294 |
| Our DFT code | r2scan+rvv10 | 500 | Ba2Ti8Ge16 | 18.458 | 27 | −100793.58243 | −0.006 | 0.0020 |
| Our DFT code | r2scan+rvv10 | 500 | Ba2Ti8Ge16 | 18.458 | 64 | −100793.58715 | −0.003 | 0.0285 |
| Our DFT code | r2scan+rvv10 | 500 | Ba7Ti32Ge64 | 18.637 | 4 | −397210.13702 | −0.129 | 0.0167 |
| Our DFT code | r2scan+rvv10 (spin) | 500 | Ba7Ti32Ge64 | 18.637 | 4 | −397210.13702 | −0.129 | 0.0167 |
| Our DFT code | r2scan+rvv10 | 500 | Ba7Ti32Ge64 | 18.637 | 4 | −397209.98954 | −0.227 | 0.0123 |
| Our DFT code | r2scan+rvv10 (spin) | 500 | Ba7Ti32Ge64 | 18.637 | 4 | −397209.98954 | −0.227 | 0.0124 |
| Our DFT code | r2scan+rvv10 | 500 | Ba2Ti8Ge16 | 18.458 | 88 | −100793.59032 | 0.003 | 0.0268 |
| Our DFT code | r2scan+rvv10 | 500 | Ba2Ti8Ge16 | 18.458 | 40 | −100793.59090 |  |  |
| Our DFT code | r2scan+rvv10 | 500 | Ba2Ti8Ge16 | 18.458 | 14 | −100793.56079 | 0.015 | 0.0308 |
| Our DFT code | r2scan+rvv10 | 500 | Ba7Ti32Ge64 | 18.637 | 23 | −397210.20409 | −0.137 | 0.0508 |
| Our DFT code | r2scan+rvv10 | 500 | Ba7Ti32Ge64 | 18.637 | 23 | −397210.06575 | −0.235 | 0.0439 |
| Our DFT code | r2scan+rvv10 | 500 | Ba8Ti32Ge64 | 18.458 | 4 | −403174.24664 | 0.028 | 0.0100 |
| Our DFT code | r2scan+rvv10 | 500 | Ba8Ti31Ge64 | 18.637 | 4 | −400668.66274 | −0.037 | 0.0097 |
| Our DFT code | r2scan+rvv10 (spin) | 500 | Ba8Ti31Ge64 | 18.637 | 4 | −400668.66274 | −0.037 | 0.0098 |
| Our DFT code | r2scan+rvv10 | 500 | Ba8Ti31Ge64 | 18.637 | 4 | −400668.10005 | −0.136 | 0.0160 |
| Our DFT code | r2scan+rvv10 (spin) | 500 | Ba8Ti31Ge64 | 18.637 | 4 | −400668.10005 | −0.136 | 0.0160 |
| Our DFT code | r2scan+rvv10 | 500 | Ba8Ti31Ge64 | 18.637 | 5 | −400668.12238 | −0.098 | 0.0125 |
| Our DFT code | r2scan+rvv10 (spin) | 500 | Ba8Ti31Ge64 | 18.637 | 5 | −400668.12238 | −0.098 | 0.0125 |
| Our DFT code | r2scan+rvv10 | 500 | Ba8Ti31Ge64 | 18.637 | 23 | −400668.76533 | −0.043 | 0.0422 |
| Our DFT code | r2scan+rvv10 | 500 | Ba8Ti32Ge64 | 18.458 | 4 | −403174.24641 | 0.025 | 0.0200 |
| Our DFT code | r2scan+rvv10 | 500 | Ba8Ti32Ge63 | 18.637 | 4 | −398871.63417 | −0.322 | 0.0168 |
| Our DFT code | r2scan+rvv10 (spin) | 500 | Ba8Ti32Ge63 | 18.637 | 4 | −398871.63417 | −0.322 | 0.0168 |
| Our DFT code | r2scan+rvv10 | 500 | Ba8Ti32Ge63 | 18.637 | 4 | −398871.87864 | −0.422 | 0.0210 |
| Our DFT code | r2scan+rvv10 (spin) | 500 | Ba8Ti32Ge63 | 18.637 | 4 | −398871.87864 | −0.422 | 0.0210 |
| Our DFT code | r2scan+rvv10 | 500 | Ba8Ti32Ge63 | 18.637 | 5 | −398871.58213 | −0.286 | 0.0205 |
| Our DFT code | r2scan+rvv10 (spin) | 500 | Ba8Ti32Ge63 | 18.637 | 5 | −398871.58213 | −0.286 | 0.0205 |
| Our DFT code | r2scan+rvv10 | 500 | Ba8Ti32Ge63 | 18.637 | 23 | −398871.90669 | −0.422 | 0.0388 |
| Our DFT code | r2scan+rvv10 | 500 | Ba8Ti32Ge64 | 18.458 | 4 | −403174.24662 | 0.032 | 0.0121 |
